# Tests for magnetic moments: BaSr2Br3Cl3

The nominal charges in BaSr2Br3Cl3 are Ba +2, Sr +2, Br -1 and Cl -1.

Our DFT code, spin-polarised r²SCAN, polymorph F2 (state F2-1), seeded moments: parallel (some lines and columns)
Crystal: 18 atoms, lattice volume = 509.283 Å³
Starting moments: Σ|m| = 18 μB on 18 of 18 sites
SCF iter   1: F=-49449.657128 eV  dr2=1.41e1  M=0.000 μB ∫|m|=1.510 μB
SCF iter   2: F=-49453.674590 eV  dr2=5.78e0  M=0.000 μB ∫|m|=1.027 μB
SCF iter   9: F=-49456.038404 eV  dr2=2.10e-5  M=0.000 μB ∫|m|=0.060 μB
SCF iter  16: F=-49456.038623 eV  dr2=2.52e-11  M=0.000 μB ∫|m|=0.000 μB
SCF converged after 16 iterations
Magnetization: 0.0000 μB (72.0000 up, 72.0000 down)
Absolute magnetization: 0.0000 μB (∫|ρ↑−ρ↓|, with the PAW one-centre terms)
E sigma→0 (E₀):  -49456.038623 eV

Our DFT code, spin-polarised r²SCAN, polymorph F2 (state F2-1), seeded moments: opposed 1 (some lines and columns)
Crystal: 18 atoms, lattice volume = 509.283 Å³
Starting moments: Σ|m| = 18 μB on 18 of 18 sites
SCF iter   1: F=-49449.310216 eV  dr2=1.42e1  M=0.000 μB ∫|m|=2.050 μB
SCF iter   2: F=-49453.523291 eV  dr2=5.82e0  M=0.000 μB ∫|m|=1.481 μB
SCF iter   9: F=-49456.038303 eV  dr2=9.24e-6  M=0.000 μB ∫|m|=0.067 μB
SCF iter  16: F=-49456.038623 eV  dr2=1.27e-11  M=0.000 μB ∫|m|=0.000 μB
SCF converged after 16 iterations
Magnetization: 0.0000 μB (72.0000 up, 72.0000 down)
Absolute magnetization: 0.0000 μB (∫|ρ↑−ρ↓|, with the PAW one-centre terms)
E sigma→0 (E₀):  -49456.038623 eV

Our DFT code, spin-polarised r²SCAN, polymorph F2 (state F2-1), seeded moments: opposed 2 (some lines and columns)
Crystal: 18 atoms, lattice volume = 509.283 Å³
Starting moments: Σ|m| = 18 μB on 18 of 18 sites
SCF iter   1: F=-49449.457383 eV  dr2=1.41e1  M=0.000 μB ∫|m|=1.769 μB
SCF iter   2: F=-49453.558425 eV  dr2=5.82e0  M=0.000 μB ∫|m|=1.304 μB
SCF iter   9: F=-49456.038332 eV  dr2=1.46e-5  M=0.000 μB ∫|m|=0.064 μB
SCF iter  16: F=-49456.038623 eV  dr2=1.93e-11  M=0.000 μB ∫|m|=0.000 μB
SCF converged after 16 iterations
Magnetization: 0.0000 μB (72.0000 up, 72.0000 down)
Absolute magnetization: 0.0000 μB (∫|ρ↑−ρ↓|, with the PAW one-centre terms)
E sigma→0 (E₀):  -49456.038623 eV

Our DFT code, spin-polarised r²SCAN, polymorph F3 (state F3-1), seeded moments: parallel (some lines and columns)
Crystal: 9 atoms, lattice volume = 253.026 Å³
Starting moments: Σ|m| = 9 μB on 9 of 9 sites
SCF iter   1: F=-24724.811646 eV  dr2=7.02e0  M=0.000 μB ∫|m|=0.753 μB
SCF iter   2: F=-24726.812409 eV  dr2=2.89e0  M=0.000 μB ∫|m|=0.518 μB
SCF iter   9: F=-24727.998184 eV  dr2=9.40e-6  M=0.000 μB ∫|m|=0.030 μB
SCF iter  16: F=-24727.998293 eV  dr2=1.31e-11  M=0.000 μB ∫|m|=0.000 μB
SCF converged after 16 iterations
Magnetization: 0.0000 μB (36.0000 up, 36.0000 down)
Absolute magnetization: 0.0000 μB (∫|ρ↑−ρ↓|, with the PAW one-centre terms)
E sigma→0 (E₀):  -24727.998293 eV

Our DFT code, spin-polarised r²SCAN, polymorph F3 (state F3-1), seeded moments: opposed 1 (some lines and columns)
Crystal: 9 atoms, lattice volume = 253.026 Å³
Starting moments: Σ|m| = 9 μB on 9 of 9 sites
SCF iter   1: F=-24724.575669 eV  dr2=7.16e0  M=0.000 μB ∫|m|=1.078 μB
SCF iter   2: F=-24726.744599 eV  dr2=2.89e0  M=0.000 μB ∫|m|=0.775 μB
SCF iter   9: F=-24727.998124 eV  dr2=1.57e-5  M=0.000 μB ∫|m|=0.034 μB
SCF iter  16: F=-24727.998293 eV  dr2=1.29e-11  M=0.000 μB ∫|m|=0.000 μB
SCF converged after 16 iterations
Magnetization: 0.0000 μB (36.0000 up, 36.0000 down)
Absolute magnetization: 0.0000 μB (∫|ρ↑−ρ↓|, with the PAW one-centre terms)
E sigma→0 (E₀):  -24727.998293 eV

Our DFT code, spin-polarised r²SCAN, polymorph F3 (state F3-1), seeded moments: opposed 2 (some lines and columns)
Crystal: 9 atoms, lattice volume = 253.026 Å³
Starting moments: Σ|m| = 9 μB on 9 of 9 sites
SCF iter   1: F=-24724.639590 eV  dr2=7.11e0  M=0.000 μB ∫|m|=0.890 μB
SCF iter   2: F=-24726.748837 eV  dr2=2.90e0  M=0.000 μB ∫|m|=0.651 μB
SCF iter   9: F=-24727.998140 eV  dr2=1.43e-5  M=0.000 μB ∫|m|=0.032 μB
SCF iter  16: F=-24727.998293 eV  dr2=1.38e-11  M=0.000 μB ∫|m|=0.000 μB
SCF converged after 16 iterations
Magnetization: 0.0000 μB (36.0000 up, 36.0000 down)
Absolute magnetization: 0.0000 μB (∫|ρ↑−ρ↓|, with the PAW one-centre terms)
E sigma→0 (E₀):  -24727.998293 eV
